# More states and competing phases in DFT: Sr2CdSi6Pb3O18

DFT here is VASP in r²SCAN+rVV10.

S2, as DFT relaxed it:
P-1; a 6.887, b 9.663, c 13.787, α 82.7, β 75.7, γ 69.4
Sr 2i 0.596 0.652 0.717
Sr 2i 0.736 0.999 0.129
Cd 2i 0.582 0.663 0.216
Si 2i 0.026 0.697 0.786
Si 2i 0.663 0.710 0.441
Si 2i 0.754 0.989 0.380
Si 2i 0.992 0.290 0.726
Si 2i 0.669 0.714 0.955
Si 2i 0.785 0.981 0.884
Pb 2i 0.772 0.342 0.448
Pb 2i 0.739 0.002 0.639
Pb 2i 0.763 0.343 0.951
O 2i 0.907 0.624 0.376
O 2i 0.266 0.594 0.742
O 2i 0.819 0.097 0.434
O 2i 0.601 0.619 0.543
O 2i 0.745 0.380 0.770
O 2i 0.896 0.735 0.698
O 2i 0.975 0.875 0.311
O 2i 0.670 0.871 0.464
O 2i 0.416 0.933 0.689
O 2i 0.509 0.269 0.627
O 2i 0.905 0.622 0.887
O 2i 0.851 0.089 0.938
O 2i 0.603 0.626 0.058
O 2i 0.874 0.733 0.189
O 2i 0.012 0.858 0.825
O 2i 0.691 0.873 0.974
O 2i 0.382 0.943 0.186
O 2i 0.508 0.261 0.109
Sr has 6 or 8 O at 2.42–2.79 Å; Cd has 6 O at 2.21–2.60 Å; Si has 4 O at 1.60–1.68 Å; Pb has 4 to 7 O at 2.30–2.88 Å.

The relaxation of S2 on the coarser k-mesh, printed by the script:
step   energy/eV  volume/Å³  force/(eV/Å)  pressure/GPa  cycles
   1   -925.0668    830.271        0.3471         1.265      10
   2   -925.0077    846.985        0.3218        -0.139      11
   3   -925.1459      830.9        0.0691         0.059      11
   4  -925.14788    831.229        0.0139         0.017      12

VASP's OSZICAR for S2, on the final 4×3×2 k-mesh:
       N       E                     dE             d eps       ncg     rms          rms(c)
DAV:   1    -0.925202265065E+03   -0.92520E+03   -0.11406E+01 11010   0.165E+01    0.196E+01
DAV:   2    -0.925173618452E+03    0.28647E-01   -0.70382E-01 13730   0.359E+00    0.127E+01
DAV:   3    -0.925174341014E+03   -0.72256E-03   -0.38347E-01 13350   0.215E+00    0.281E+00
DAV:   4    -0.925150779590E+03    0.23561E-01   -0.12995E-01 14430   0.153E+00    0.141E+00
DAV:   5    -0.925150958925E+03   -0.17933E-03   -0.68426E-03 12660   0.323E-01    0.153E-01
DAV:   6    -0.925150961407E+03   -0.24823E-05   -0.70751E-04 15010   0.114E-01    0.168E-01
DAV:   7    -0.925150975029E+03   -0.13622E-04   -0.99281E-05  9840   0.488E-02
   1 F= -.92515098E+03 E0= -.92515098E+03  d E =-.475345E-47

S3, as DFT relaxed it:
P1; a 8.446, b 9.687, c 10.881, α 104.7, β 90.2, γ 104.7
Sr 0.643 0.095 0.301
Sr 0.804 0.752 0.635
Sr 0.144 0.100 0.802
Sr 0.999 0.445 0.963
Cd 0.494 0.432 0.456
Cd 0.309 0.762 0.142
Si 0.475 0.793 0.432
Si 0.140 0.806 0.428
Si 0.895 0.087 0.063
Si 0.406 0.120 0.044
Si 0.330 0.404 0.165
Si 0.663 0.387 0.173
Si 0.988 0.810 0.946
Si 0.643 0.809 0.947
Si 0.392 0.075 0.556
Si 0.902 0.108 0.537
Si 0.816 0.387 0.651
Si 0.159 0.383 0.654
Pb 0.014 0.443 0.316
Pb 0.788 0.749 0.283
Pb 0.673 0.096 0.799
Pb 0.501 0.435 0.792
Pb 0.301 0.760 0.806
Pb 0.176 0.098 0.298
O 0.278 0.714 0.438
O 0.527 0.480 0.160
O 0.591 0.694 0.458
O 0.920 0.195 0.203
O 0.960 0.713 0.447
O 0.695 0.480 0.620
O 0.021 0.836 0.807
O 0.843 0.478 0.151
O 0.017 0.974 0.051
O 0.293 0.242 0.054
O 0.202 0.962 0.542
O 0.380 0.038 0.156
O 0.667 0.360 0.313
O 0.295 0.369 0.301
O 0.138 0.835 0.288
O 0.367 0.012 0.903
O 0.918 0.162 0.946
O 0.597 0.229 0.062
O 0.792 0.725 0.954
O 0.013 0.470 0.645
O 0.110 0.718 0.978
O 0.418 0.181 0.698
O 0.464 0.721 0.976
O 0.214 0.504 0.138
O 0.511 0.829 0.296
O 0.338 0.469 0.622
O 0.508 0.955 0.542
O 0.784 0.224 0.544
O 0.709 0.970 0.054
O 0.880 0.034 0.655
O 0.177 0.363 0.795
O 0.783 0.360 0.790
O 0.627 0.830 0.806
O 0.862 0.997 0.398
O 0.419 0.157 0.444
O 0.089 0.220 0.550
Sr has 6 or 8 O at 2.43–2.91 Å; Cd has 6 O at 2.24–2.55 Å; Si has 4 O at 1.60–1.68 Å; Pb has 5 to 7 O at 2.32–2.87 Å.

The relaxation of S3 on the coarser k-mesh, printed by the script:
step   energy/eV  volume/Å³  force/(eV/Å)  pressure/GPa  cycles
   1  -925.07753    829.823        0.3401          1.27      10
   2  -925.01414    846.529        0.3528        -0.123      11
   3  -925.15206    831.109         0.096         -0.05      12
   4  -925.15274    830.394        0.1256        -0.087      12
   5  -925.15631    830.545        0.0583        -0.007      12
   6  -925.15611        831        0.0333         -0.05      14

VASP's OSZICAR for S3, on the final 3×3×2 k-mesh:
       N       E                     dE             d eps       ncg     rms          rms(c)
DAV:   1    -0.925226542562E+03   -0.92523E+03   -0.11359E+01  8145   0.161E+01    0.192E+01
DAV:   2    -0.925180312743E+03    0.46230E-01   -0.68121E-01 10035   0.338E+00    0.122E+01
DAV:   3    -0.925179186212E+03    0.11265E-02   -0.35257E-01  9660   0.202E+00    0.209E+00
DAV:   4    -0.925158491487E+03    0.20695E-01   -0.11440E-01 10575   0.144E+00    0.128E+00
DAV:   5    -0.925158550466E+03   -0.58979E-04   -0.59064E-03  9195   0.302E-01    0.156E-01
DAV:   6    -0.925158576724E+03   -0.26258E-04   -0.65941E-04 10875   0.108E-01    0.160E-01
DAV:   7    -0.925158592672E+03   -0.15949E-04   -0.70718E-05  6660   0.405E-02
   1 F= -.92515859E+03 E0= -.92515859E+03  d E =-.106715E-77

S4, as DFT relaxed it:
P1; a 8.445, b 9.683, c 10.879, α 104.7, β 90.2, γ 104.7
Sr 0.805 0.750 0.635
Sr 0.147 0.099 0.800
Sr 0.158 0.099 0.297
Sr 0.000 0.443 0.962
Cd 0.492 0.433 0.456
Cd 0.307 0.764 0.142
Si 0.472 0.791 0.433
Si 0.138 0.806 0.426
Si 0.900 0.087 0.061
Si 0.407 0.119 0.043
Si 0.327 0.402 0.165
Si 0.662 0.388 0.171
Si 0.988 0.809 0.946
Si 0.644 0.809 0.946
Si 0.393 0.074 0.555
Si 0.907 0.107 0.535
Si 0.817 0.385 0.650
Si 0.161 0.384 0.652
Pb 0.013 0.446 0.314
Pb 0.787 0.750 0.282
Pb 0.624 0.096 0.300
Pb 0.676 0.095 0.797
Pb 0.503 0.435 0.791
Pb 0.303 0.759 0.805
O 0.275 0.714 0.439
O 0.524 0.480 0.160
O 0.589 0.692 0.460
O 0.938 0.196 0.201
O 0.958 0.714 0.446
O 0.695 0.477 0.619
O 0.021 0.837 0.808
O 0.842 0.479 0.150
O 0.019 0.971 0.054
O 0.293 0.240 0.053
O 0.202 0.964 0.540
O 0.380 0.038 0.155
O 0.665 0.361 0.311
O 0.291 0.364 0.300
O 0.136 0.836 0.287
O 0.369 0.012 0.901
O 0.924 0.162 0.943
O 0.597 0.230 0.059
O 0.791 0.724 0.954
O 0.013 0.469 0.644
O 0.109 0.715 0.977
O 0.420 0.182 0.696
O 0.465 0.724 0.977
O 0.211 0.502 0.140
O 0.507 0.824 0.296
O 0.339 0.472 0.622
O 0.507 0.954 0.542
O 0.786 0.221 0.546
O 0.713 0.973 0.047
O 0.885 0.033 0.653
O 0.177 0.361 0.793
O 0.783 0.360 0.790
O 0.625 0.826 0.802
O 0.881 0.998 0.396
O 0.420 0.156 0.442
O 0.094 0.223 0.545
Sr has 6 or 8 O at 2.43–2.89 Å; Cd has 6 O at 2.24–2.55 Å; Si has 4 O at 1.59–1.68 Å; Pb has 4 to 6 O at 2.32–2.87 Å.

The relaxation of S4 on the coarser k-mesh, printed by the script:
step   energy/eV  volume/Å³  force/(eV/Å)  pressure/GPa  cycles
   1  -925.07444    829.861        0.3386         1.266      10
   2  -925.00481    846.568         0.387        -0.084      11
   3  -925.14589     832.27        0.1136        -0.141      12
   4  -925.13182    828.132        0.2366         0.006      21
   5  -925.15279      830.6        0.0429        -0.035      16
   6  -925.15308    830.338        0.0315         0.034      15

VASP's OSZICAR for S4, on the final 3×3×2 k-mesh:
       N       E                     dE             d eps       ncg     rms          rms(c)
DAV:   1    -0.925219371253E+03   -0.92522E+03   -0.11361E+01  8100   0.162E+01    0.193E+01
DAV:   2    -0.925177010157E+03    0.42361E-01   -0.67532E-01 10035   0.332E+00    0.123E+01
DAV:   3    -0.925175198231E+03    0.18119E-02   -0.34159E-01  9675   0.199E+00    0.212E+00
DAV:   4    -0.925155328055E+03    0.19870E-01   -0.10708E-01 10620   0.138E+00    0.126E+00
DAV:   5    -0.925155428383E+03   -0.10033E-03   -0.53467E-03  9165   0.285E-01    0.157E-01
DAV:   6    -0.925155455117E+03   -0.26734E-04   -0.61157E-04 10875   0.104E-01    0.153E-01
DAV:   7    -0.925155466664E+03   -0.11547E-04   -0.53453E-05  5970   0.399E-02
   1 F= -.92515547E+03 E0= -.92515547E+03  d E =-.741101E-81

S5, as DFT relaxed it:
P1; a 8.443, b 9.661, c 10.896, α 108.1, β 90.2, γ 100.3
Sr 0.415 0.106 0.856
Sr 0.914 0.102 0.353
Sr 0.085 0.762 0.349
Sr 0.731 0.447 0.863
Cd 0.583 0.768 0.844
Cd 0.230 0.440 0.367
Si 0.928 0.813 0.062
Si 0.272 0.813 0.060
Si 0.157 0.091 0.087
Si 0.661 0.116 0.123
Si 0.383 0.408 0.641
Si 0.042 0.394 0.627
Si 0.431 0.802 0.572
Si 0.772 0.812 0.581
Si 0.655 0.083 0.587
Si 0.165 0.124 0.622
Si 0.884 0.397 0.153
Si 0.539 0.391 0.147
Pb 0.721 0.446 0.513
Pb 0.588 0.757 0.175
Pb 0.385 0.104 0.355
Pb 0.222 0.449 0.035
Pb 0.097 0.760 0.697
Pb 0.884 0.103 0.857
O 0.588 0.721 0.527
O 0.225 0.487 0.684
O 0.760 0.720 0.983
O 0.185 0.200 0.002
O 0.408 0.726 0.987
O 0.052 0.490 0.231
O 0.414 0.840 0.727
O 0.908 0.486 0.695
O 0.479 0.963 0.542
O 0.339 0.246 0.672
O 0.286 0.975 0.035
O 0.648 0.042 0.968
O 0.020 0.366 0.474
O 0.904 0.373 0.002
O 0.297 0.832 0.212
O 0.645 0.005 0.207
O 0.172 0.165 0.241
O 0.028 0.235 0.658
O 0.083 0.728 0.010
O 0.727 0.478 0.202
O 0.265 0.702 0.497
O 0.683 0.190 0.499
O 0.906 0.718 0.515
O 0.550 0.507 0.715
O 0.909 0.838 0.214
O 0.403 0.477 0.221
O 0.979 0.977 0.039
O 0.836 0.234 0.178
O 0.789 0.969 0.547
O 0.149 0.043 0.468
O 0.515 0.374 0.995
O 0.398 0.369 0.486
O 0.791 0.842 0.736
O 0.150 0.016 0.709
O 0.667 0.165 0.741
O 0.528 0.227 0.166
Sr has 6 or 8 O at 2.44–2.91 Å; Cd has 6 O at 2.23–2.54 Å; Si has 4 O at 1.60–1.68 Å; Pb has 5 to 7 O at 2.28–2.86 Å.

The relaxation of S5 on the coarser k-mesh, printed by the script:
step   energy/eV  volume/Å³  force/(eV/Å)  pressure/GPa  cycles
   1  -925.08067    828.808        0.3545         1.274      10
   2  -925.02318    845.493        0.3422        -0.134      11
   3  -925.15811    829.821        0.0616          0.06      12
   4  -925.16024     829.69        0.0105        -0.004      15

VASP's OSZICAR for S5, on the final 3×3×3 k-mesh:
       N       E                     dE             d eps       ncg     rms          rms(c)
DAV:   1    -0.925217173185E+03   -0.92522E+03   -0.11398E+01 11100   0.164E+01    0.197E+01
DAV:   2    -0.925183890526E+03    0.33283E-01   -0.70294E-01 13720   0.356E+00    0.127E+01
DAV:   3    -0.925185095538E+03   -0.12050E-02   -0.38805E-01 13330   0.213E+00    0.272E+00
DAV:   4    -0.925161161755E+03    0.23934E-01   -0.13249E-01 14410   0.157E+00    0.143E+00
DAV:   5    -0.925161384607E+03   -0.22285E-03   -0.72854E-03 12690   0.329E-01    0.157E-01
DAV:   6    -0.925161385639E+03   -0.10318E-05   -0.71903E-04 15160   0.118E-01    0.179E-01
DAV:   7    -0.925161410644E+03   -0.25005E-04   -0.15610E-04 12350   0.497E-02    0.831E-02
DAV:   8    -0.925161397184E+03    0.13460E-04   -0.43885E-05  6670   0.501E-02
   1 F= -.92516140E+03 E0= -.92516140E+03  d E =-.129821E-43

S6, as DFT relaxed it:
P-1; a 8.444, b 9.667, c 10.897, α 108.2, β 90.2, γ 100.4
Sr 2i 0.504 0.998 0.247
Sr 2i 0.676 0.657 0.242
Cd 2i 0.179 0.664 0.738
Si 2i 0.521 0.709 0.955
Si 2i 0.865 0.710 0.956
Si 2i 0.747 0.988 0.983
Si 2i 0.975 0.303 0.535
Si 2i 0.634 0.292 0.524
Si 2i 0.247 0.979 0.482
Pb 2i 0.313 0.343 0.408
Pb 2i 0.180 0.653 0.069
Pb 2i 0.026 0.000 0.750
O 2i 0.182 0.617 0.421
O 2i 0.353 0.615 0.876
O 2i 0.764 0.098 0.898
O 2i 0.002 0.626 0.881
O 2i 0.009 0.734 0.620
O 2i 0.502 0.386 0.591
O 2i 0.072 0.859 0.437
O 2i 0.879 0.875 0.937
O 2i 0.239 0.938 0.863
O 2i 0.613 0.261 0.370
O 2i 0.497 0.264 0.893
O 2i 0.890 0.725 0.107
O 2i 0.619 0.134 0.558
O 2i 0.676 0.625 0.903
O 2i 0.858 0.598 0.391
O 2i 0.275 0.086 0.395
O 2i 0.571 0.872 0.929
O 2i 0.737 0.940 0.364
Sr has 6 or 8 O at 2.44–2.90 Å; Cd has 6 O at 2.24–2.52 Å; Si has 4 O at 1.60–1.68 Å; Pb has 5 to 7 O at 2.28–2.87 Å.

The relaxation of S6 on the coarser k-mesh, printed by the script:
step   energy/eV  volume/Å³  force/(eV/Å)  pressure/GPa  cycles
   1  -925.07149    828.451        0.3595         1.276      10
   2  -925.01297    845.129        0.3459        -0.125      11
   3  -925.14983    829.543        0.0607         0.052      11
   4  -925.15139    829.576        0.0255        -0.025      13

VASP's OSZICAR for S6, on the final 3×3×3 k-mesh:
       N       E                     dE             d eps       ncg     rms          rms(c)
DAV:   1    -0.925204169028E+03   -0.92520E+03   -0.11408E+01 10990   0.165E+01    0.198E+01
DAV:   2    -0.925175466924E+03    0.28702E-01   -0.70380E-01 13730   0.356E+00    0.128E+01
DAV:   3    -0.925176517633E+03   -0.10507E-02   -0.38101E-01 13320   0.211E+00    0.281E+00
DAV:   4    -0.925152937434E+03    0.23580E-01   -0.12919E-01 14460   0.154E+00    0.143E+00
DAV:   5    -0.925153171833E+03   -0.23440E-03   -0.71644E-03 12730   0.320E-01    0.155E-01
DAV:   6    -0.925153169254E+03    0.25790E-05   -0.70121E-04 15140   0.116E-01    0.170E-01
DAV:   7    -0.925153191272E+03   -0.22018E-04   -0.14405E-04 12140   0.494E-02    0.806E-02
DAV:   8    -0.925153180951E+03    0.10321E-04   -0.35685E-05  6440   0.473E-02
   1 F= -.92515318E+03 E0= -.92515318E+03  d E =-.740171E-44

S8, as DFT relaxed it:
P-1; a 8.453, b 9.698, c 10.875, α 104.8, β 90.3, γ 104.7
Sr 2i 0.994 0.001 0.749
Sr 2i 0.158 0.660 0.091
Cd 2i 0.654 0.656 0.589
Si 2i 0.327 0.701 0.401
Si 2i 0.986 0.712 0.395
Si 2i 0.749 0.984 0.007
Si 2i 0.168 0.295 0.118
Si 2i 0.504 0.289 0.120
Si 2i 0.244 0.983 0.513
Pb 2i 0.854 0.341 0.260
Pb 2i 0.640 0.655 0.253
Pb 2i 0.475 0.003 0.255
O 2i 0.129 0.623 0.403
O 2i 0.363 0.379 0.110
O 2i 0.444 0.603 0.431
O 2i 0.787 0.091 0.149
O 2i 0.807 0.624 0.423
O 2i 0.861 0.736 0.744
O 2i 0.684 0.378 0.097
O 2i 0.866 0.865 0.993
O 2i 0.055 0.872 0.503
O 2i 0.227 0.936 0.107
O 2i 0.511 0.266 0.262
O 2i 0.973 0.735 0.254
O 2i 0.440 0.129 0.012
O 2i 0.952 0.609 0.909
O 2i 0.271 0.093 0.653
O 2i 0.367 0.732 0.264
O 2i 0.359 0.865 0.508
O 2i 0.730 0.943 0.604
Sr has 6 or 8 O at 2.41–2.89 Å; Cd has 6 O at 2.23–2.65 Å; Si has 4 O at 1.60–1.68 Å; Pb has 5 or 6 O at 2.31–2.82 Å.

The relaxation of S8 on the coarser k-mesh, printed by the script:
step   energy/eV  volume/Å³  force/(eV/Å)  pressure/GPa  cycles
   1  -925.01753    831.028        0.3335         1.265      10
   2  -924.93995    847.752        0.3071        -0.042      11
   3  -925.09639    832.082        0.0619        -0.038      13
   4   -925.0923    829.344        0.0748         0.138      16
   5  -925.09931    831.491        0.0108        -0.048      11

VASP's OSZICAR for S8, on the final 3×3×2 k-mesh:
       N       E                     dE             d eps       ncg     rms          rms(c)
DAV:   1    -0.925164844978E+03   -0.92516E+03   -0.11253E+01  8145   0.163E+01    0.188E+01
DAV:   2    -0.925122656366E+03    0.42189E-01   -0.67708E-01 10035   0.352E+00    0.120E+01
DAV:   3    -0.925121552938E+03    0.11034E-02   -0.33815E-01  9720   0.209E+00    0.207E+00
DAV:   4    -0.925101776408E+03    0.19777E-01   -0.11083E-01 10245   0.150E+00    0.125E+00
DAV:   5    -0.925101919071E+03   -0.14266E-03   -0.71477E-03  9060   0.312E-01    0.148E-01
DAV:   6    -0.925101902213E+03    0.16858E-04   -0.78337E-04 11025   0.131E-01    0.154E-01
DAV:   7    -0.925101927338E+03   -0.25125E-04   -0.16550E-04  9090   0.479E-02    0.889E-02
DAV:   8    -0.925101914916E+03    0.12422E-04   -0.73373E-05  6540   0.520E-02
   1 F= -.92510191E+03 E0= -.92510191E+03  d E =-.175625E-95

S25, as DFT relaxed it:
P1; a 8.490, b 9.634, c 10.753, α 72.5, β 89.8, γ 79.7
Sr 0.646 0.087 0.424
Sr 0.153 0.084 0.917
Sr 0.485 0.734 0.435
Sr 0.667 0.083 0.928
Cd 0.328 0.424 0.401
Cd 0.838 0.414 0.905
Si 0.126 0.785 0.220
Si 0.906 0.073 0.175
Si 0.683 0.373 0.631
Si 0.788 0.793 0.280
Si 0.901 0.090 0.656
Si 0.024 0.367 0.633
Si 0.628 0.786 0.787
Si 0.411 0.074 0.673
Si 0.178 0.372 0.127
Si 0.292 0.798 0.719
Si 0.404 0.092 0.152
Si 0.518 0.372 0.131
Pb 0.970 0.733 0.588
Pb 0.834 0.428 0.244
Pb 0.973 0.740 0.942
Pb 0.172 0.082 0.417
Pb 0.467 0.733 0.079
Pb 0.342 0.427 0.743
O 0.788 0.684 0.759
O 0.073 0.951 0.243
O 0.754 0.816 0.421
O 0.283 0.963 0.740
O 0.376 0.164 0.522
O 0.146 0.823 0.064
O 0.160 0.350 0.281
O 0.008 0.458 0.051
O 0.162 0.449 0.559
O 0.281 0.818 0.565
O 0.970 0.704 0.267
O 0.838 0.454 0.578
O 0.915 0.014 0.811
O 0.727 0.209 0.606
O 0.861 0.171 0.271
O 0.049 0.352 0.786
O 0.034 0.201 0.614
O 0.916 0.984 0.566
O 0.284 0.685 0.303
O 0.645 0.824 0.922
O 0.155 0.714 0.792
O 0.777 0.960 0.175
O 0.908 0.161 0.024
O 0.579 0.951 0.673
O 0.666 0.348 0.786
O 0.515 0.465 0.553
O 0.655 0.458 0.057
O 0.659 0.705 0.245
O 0.472 0.705 0.783
O 0.331 0.454 0.074
O 0.421 0.014 0.307
O 0.228 0.206 0.105
O 0.413 0.171 0.771
O 0.537 0.354 0.285
O 0.534 0.207 0.107
O 0.424 0.989 0.059
Sr has 6 or 8 O at 2.40–2.81 Å; Cd has 6 O at 2.24–2.56 Å; Si has 4 O at 1.59–1.68 Å; Pb has 4 to 7 O at 2.28–2.85 Å.

The relaxation of S25 on the coarser k-mesh, printed by the script:
step   energy/eV  volume/Å³  force/(eV/Å)  pressure/GPa  cycles
   1  -924.98235     822.58        0.3641         1.295      10
   2  -924.92717    839.139        0.3531        -0.152      11
   3  -925.05823    823.812        0.0551         0.046      12
   4  -925.05915    823.929        0.0225        -0.064      13

VASP's OSZICAR for S25, on the final 3×3×3 k-mesh:
       N       E                     dE             d eps       ncg     rms          rms(c)
DAV:   1    -0.925110531535E+03   -0.92511E+03   -0.11405E+01 11130   0.166E+01    0.192E+01
DAV:   2    -0.925083243851E+03    0.27288E-01   -0.69705E-01 13740   0.367E+00    0.123E+01
DAV:   3    -0.925081987986E+03    0.12559E-02   -0.36292E-01 13190   0.220E+00    0.246E+00
DAV:   4    -0.925060656094E+03    0.21332E-01   -0.11611E-01 14380   0.151E+00    0.129E+00
DAV:   5    -0.925060899924E+03   -0.24383E-03   -0.72682E-03 12720   0.330E-01    0.156E-01
DAV:   6    -0.925060880117E+03    0.19807E-04   -0.71022E-04 14800   0.124E-01    0.153E-01
DAV:   7    -0.925060898880E+03   -0.18763E-04   -0.17410E-04 12520   0.580E-02    0.756E-02
DAV:   8    -0.925060891258E+03    0.76223E-05   -0.32010E-05  6320   0.446E-02
   1 F= -.92506089E+03 E0= -.92506089E+03  d E =-.277563E-14

S32, as DFT relaxed it:
P-1; a 6.846, b 9.660, c 13.737, α 83.3, β 76.1, γ 70.2
Sr 2i 0.248 0.502 0.131
Sr 2i 0.236 0.500 0.630
Cd 2i 0.079 0.169 0.716
Si 2i 0.522 0.201 0.283
Si 2i 0.162 0.213 0.942
Si 2i 0.259 0.491 0.884
Si 2i 0.490 0.785 0.223
Si 2i 0.166 0.215 0.455
Si 2i 0.283 0.481 0.383
Pb 2i 0.273 0.848 0.950
Pb 2i 0.091 0.154 0.220
Pb 2i 0.267 0.842 0.449
O 2i 0.407 0.129 0.878
O 2i 0.758 0.093 0.239
O 2i 0.331 0.592 0.943
O 2i 0.099 0.119 0.042
O 2i 0.244 0.871 0.270
O 2i 0.395 0.243 0.193
O 2i 0.483 0.378 0.817
O 2i 0.172 0.373 0.968
O 2i 0.908 0.430 0.186
O 2i 0.011 0.763 0.125
O 2i 0.397 0.125 0.382
O 2i 0.351 0.590 0.438
O 2i 0.105 0.126 0.558
O 2i 0.373 0.238 0.692
O 2i 0.511 0.359 0.325
O 2i 0.192 0.373 0.475
O 2i 0.884 0.446 0.686
O 2i 0.018 0.759 0.606
Sr has 8 O at 2.47–2.91 Å; Cd has 6 O at 2.22–2.58 Å; Si has 4 O at 1.59–1.69 Å; Pb has 5 or 6 O at 2.32–2.79 Å.

The relaxation of S32 on the coarser k-mesh, printed by the script:
step   energy/eV  volume/Å³  force/(eV/Å)  pressure/GPa  cycles
   1  -924.99695    826.495         0.333         1.244      10
   2  -924.94553    843.133        0.3125        -0.183      11
   3  -925.05825    828.353        0.0544         0.034      11
   4  -925.05897    828.805        0.0255        -0.073      12

VASP's OSZICAR for S32, on the final 4×3×2 k-mesh:
       N       E                     dE             d eps       ncg     rms          rms(c)
DAV:   1    -0.925126774071E+03   -0.92513E+03   -0.11393E+01 11090   0.165E+01    0.189E+01
DAV:   2    -0.925093921163E+03    0.32853E-01   -0.70855E-01 13790   0.374E+00    0.121E+01
DAV:   3    -0.925091515208E+03    0.24060E-02   -0.37111E-01 13250   0.221E+00    0.239E+00
DAV:   4    -0.925070090304E+03    0.21425E-01   -0.12008E-01 14230   0.154E+00    0.125E+00
DAV:   5    -0.925070354203E+03   -0.26390E-03   -0.83092E-03 13170   0.340E-01    0.163E-01
DAV:   6    -0.925070300430E+03    0.53774E-04   -0.75817E-04 14720   0.126E-01    0.145E-01
DAV:   7    -0.925070312755E+03   -0.12325E-04   -0.22256E-04 13660   0.621E-02    0.749E-02
DAV:   8    -0.925070304883E+03    0.78718E-05   -0.29525E-05  6280   0.412E-02
   1 F= -.92507030E+03 E0= -.92507030E+03  d E =-.490094-115

S55, as DFT relaxed it:
P1; a 6.794, b 6.863, c 9.613, α 85.9, β 70.7, γ 76.0
Sr 0.154 0.335 0.912
Sr 0.650 0.866 0.902
Cd 0.323 0.186 0.236
Si 0.889 0.060 0.191
Si 0.236 0.725 0.190
Si 0.142 0.830 0.911
Si 0.673 0.373 0.882
Si 0.935 0.155 0.597
Si 0.546 0.473 0.619
Pb 0.104 0.626 0.569
Pb 0.669 0.522 0.248
Pb 0.497 0.010 0.551
O 0.989 0.859 0.274
O 0.782 0.335 0.526
O 0.641 0.162 0.276
O 0.065 0.703 0.814
O 0.297 0.522 0.278
O 0.176 0.120 0.488
O 0.028 0.227 0.170
O 0.465 0.659 0.524
O 0.919 0.978 0.024
O 0.905 0.253 0.761
O 0.228 0.667 0.028
O 0.512 0.233 0.958
O 0.370 0.340 0.656
O 0.839 0.958 0.634
O 0.412 0.855 0.168
O 0.740 0.493 0.990
O 0.309 0.963 0.829
O 0.578 0.542 0.770
Sr has 8 O at 2.42–2.85 Å; Cd has 6 O at 2.24–2.59 Å; Si has 4 O at 1.59–1.69 Å; Pb has 5 or 6 O at 2.36–2.75 Å.

The relaxation of S55 on the coarser k-mesh, printed by the script:
step   energy/eV  volume/Å³  force/(eV/Å)  pressure/GPa  cycles
   1  -462.44438    409.783        0.3425          1.28      11
   2  -462.41724    418.032        0.3381        -0.082      11
   3  -462.47931    410.339        0.0555         0.029      12
   4  -462.48031    410.482        0.0179        -0.048      11

VASP's OSZICAR for S55, on the final 4×4×3 k-mesh:
       N       E                     dE             d eps       ncg     rms          rms(c)
DAV:   1    -0.462701841377E+03   -0.46270E+03   -0.86646E+00 11560   0.232E+01    0.159E+01
DAV:   2    -0.462525601444E+03    0.17624E+00   -0.10248E+00 12760   0.857E+00    0.105E+01
DAV:   3    -0.462502844514E+03    0.22757E-01   -0.39192E-01 13368   0.602E+00    0.167E+00
DAV:   4    -0.462486607332E+03    0.16237E-01   -0.13067E-01 12696   0.326E+00    0.101E+00
DAV:   5    -0.462487795196E+03   -0.11879E-02   -0.51614E-02 13272   0.106E+00    0.335E-01
DAV:   6    -0.462486163183E+03    0.16320E-02   -0.83827E-03 13072   0.757E-01    0.357E-01
DAV:   7    -0.462486249400E+03   -0.86217E-04   -0.30479E-03 13048   0.292E-01    0.113E-01
DAV:   8    -0.462486058904E+03    0.19050E-03   -0.41699E-04 12472   0.207E-01    0.647E-02
DAV:   9    -0.462486067967E+03   -0.90633E-05   -0.51509E-04 12856   0.117E-01    0.581E-02
DAV:  10    -0.462486063251E+03    0.47160E-05   -0.24875E-05  7008   0.473E-02
   1 F= -.46248606E+03 E0= -.46248606E+03  d E =-.288622-144

S435, as DFT relaxed it:
P1; a 6.849, b 9.674, c 13.825, α 82.9, β 75.9, γ 69.5
Sr 0.059 0.091 0.875
Sr 0.572 0.084 0.628
Sr 0.058 0.107 0.366
Sr 0.574 0.083 0.126
Cd 0.722 0.418 0.523
Cd 0.741 0.416 0.024
Si 0.431 0.786 0.576
Si 0.066 0.068 0.613
Si 0.287 0.378 0.965
Si 0.070 0.798 0.741
Si 0.542 0.093 0.870
Si 0.636 0.370 0.796
Si 0.425 0.787 0.075
Si 0.071 0.070 0.114
Si 0.290 0.367 0.474
Si 0.064 0.810 0.246
Si 0.549 0.085 0.375
Si 0.626 0.374 0.298
Pb 0.544 0.733 0.803
Pb 0.058 0.424 0.698
Pb 0.910 0.739 0.967
Pb 0.553 0.731 0.303
Pb 0.224 0.463 0.200
Pb 0.911 0.743 0.474
O 0.427 0.359 0.049
O 0.589 0.822 0.631
O 0.159 0.838 0.828
O 0.946 0.954 0.685
O 0.899 0.167 0.548
O 0.268 0.946 0.540
O 0.431 0.345 0.556
O 0.042 0.455 0.519
O 0.701 0.451 0.690
O 0.920 0.701 0.793
O 0.270 0.708 0.653
O 0.394 0.456 0.862
O 0.709 0.018 0.940
O 0.316 0.212 0.932
O 0.150 0.153 0.679
O 0.900 0.170 0.052
O 0.631 0.204 0.781
O 0.472 0.990 0.814
O 0.581 0.681 0.486
O 0.577 0.826 0.131
O 0.163 0.845 0.329
O 0.942 0.961 0.188
O 0.042 0.473 0.005
O 0.258 0.943 0.036
O 0.591 0.452 0.191
O 0.814 0.354 0.859
O 0.572 0.677 0.987
O 0.925 0.706 0.296
O 0.256 0.713 0.154
O 0.382 0.451 0.371
O 0.715 0.004 0.444
O 0.321 0.203 0.437
O 0.173 0.143 0.177
O 0.808 0.378 0.350
O 0.643 0.199 0.292
O 0.481 0.986 0.314
Sr has 7 or 8 O at 2.43–2.88 Å; Cd has 6 O at 2.26–2.43 Å; Si has 4 O at 1.59–1.69 Å; Pb has 5 or 6 O at 2.34–2.81 Å.

The relaxation of S435 on the coarser k-mesh, printed by the script:
step   energy/eV  volume/Å³  force/(eV/Å)  pressure/GPa  cycles
   1  -924.22309    831.468        0.3751         1.272      10
   2  -924.14986    814.946        0.4017         2.668      13
   3  -924.30503    831.726        0.0887         0.096      10
   4  -924.30681    832.157        0.0319        -0.146      12
   5  -924.31006    831.387        0.0151        -0.069      13

VASP's OSZICAR for S435, on the final 4×3×2 k-mesh:
       N       E                     dE             d eps       ncg     rms          rms(c)
DAV:   1    -0.924373439560E+03   -0.92437E+03   -0.11426E+01 11220   0.167E+01    0.184E+01
DAV:   2    -0.924340564860E+03    0.32875E-01   -0.70415E-01 13790   0.370E+00    0.117E+01
DAV:   3    -0.924337507972E+03    0.30569E-02   -0.36223E-01 13410   0.230E+00    0.213E+00
DAV:   4    -0.924317010828E+03    0.20497E-01   -0.11459E-01 14070   0.156E+00    0.117E+00
DAV:   5    -0.924317362514E+03   -0.35169E-03   -0.91880E-03 13350   0.364E-01    0.164E-01
DAV:   6    -0.924317294993E+03    0.67521E-04   -0.76130E-04 14450   0.130E-01    0.144E-01
DAV:   7    -0.924317311862E+03   -0.16869E-04   -0.28394E-04 13750   0.720E-02    0.767E-02
DAV:   8    -0.924317303131E+03    0.87307E-05   -0.33790E-05  6360   0.446E-02
   1 F= -.92431730E+03 E0= -.92431730E+03  d E =-.192996E-85

Sr2Si3Pb3O11, as DFT relaxed it:
P-6; a 9.941, b 9.941, c 10.417, α 90.0, β 90.0, γ 120.0
Sr 2g 0.000 0.000 0.833
Sr 2i 0.667 0.333 0.830
Sr 1f 0.667 0.333 0.500
Sr 1b 0.000 0.000 0.500
Si 3j 0.935 0.287 0.000
Si 6l 0.731 0.043 0.648
Pb 6l 0.596 0.660 0.680
Pb 3j 0.590 0.925 0.000
O 6l 0.659 0.904 0.755
O 6l 0.981 0.406 0.877
O 3k 0.702 0.962 0.500
O 3j 0.813 0.834 0.000
O 6l 0.660 0.154 0.659
O 3j 0.744 0.182 0.000
O 6l 0.922 0.138 0.664
Sr has 6 or 9 O at 2.41–2.88 Å; Si has 4 O at 1.59–1.70 Å; Pb has 3 O at 2.21–2.60 Å.

The relaxation of Sr2Si3Pb3O11 on the coarser k-mesh, printed by the script:
step    energy/eV  volume/Å³  force/(eV/Å)  pressure/GPa  cycles
   1  -1037.08064    926.359        0.1278         -1.28       9
   2  -1037.21902    907.948        0.1273        -0.671      16
   3  -1037.25967    885.748        0.0719         0.263      16
   4  -1037.26619    891.626        0.0276         0.008      13

VASP's OSZICAR for Sr2Si3Pb3O11, on the final 3×3×3 k-mesh:
       N       E                     dE             d eps       ncg     rms          rms(c)
DAV:   1    -0.103731856178E+04   -0.10373E+04   -0.11401E+01  4686   0.171E+01    0.235E+01
DAV:   2    -0.103729047265E+04    0.28089E-01   -0.75302E-01  5886   0.376E+00    0.146E+01
DAV:   3    -0.103729873331E+04   -0.82607E-02   -0.46800E-01  5970   0.249E+00    0.330E+00
DAV:   4    -0.103726984531E+04    0.28888E-01   -0.17270E-01  6084   0.185E+00    0.170E+00
DAV:   5    -0.103726985446E+04   -0.91508E-05   -0.71108E-03  5742   0.361E-01    0.161E-01
DAV:   6    -0.103726987926E+04   -0.24796E-04   -0.88675E-04  6246   0.148E-01    0.239E-01
DAV:   7    -0.103726988886E+04   -0.96033E-05   -0.10722E-04  4032   0.591E-02
   1 F= -.10372699E+04 E0= -.10372699E+04  d E =-.262330E-13

SiPb2O4, as DFT relaxed it:
C2/c; a 12.155, b 7.566, c 19.549, α 90.0, β 100.2, γ 90.0
Si 8f 0.498 0.659 0.170
Si 8f 0.494 0.091 0.170
Pb 8f 0.240 0.125 0.842
Pb 8f 0.768 0.126 0.841
Pb 8f 0.119 0.124 0.987
Pb 8f 0.623 0.125 0.992
O 8f 0.710 0.878 0.044
O 8f 0.711 0.372 0.045
O 8f 0.885 0.089 0.121
O 8f 0.378 0.156 0.123
O 8f 0.111 0.108 0.142
O 8f 0.602 0.149 0.137
O 8f 0.493 0.875 0.173
O 4e 0.500 0.588 0.250
O 4e 0.500 0.162 0.250
Si has 4 O at 1.62–1.65 Å; Pb has 3 or 5 O at 2.20–2.73 Å.

The relaxation of SiPb2O4 on the coarser k-mesh, printed by the script:
step    energy/eV  volume/Å³  force/(eV/Å)  pressure/GPa  cycles
   1  -1259.09289    929.667        0.3365        -3.122       8
   2  -1259.34112    911.165         0.325        -2.442      12
   3   -1259.4893    900.282        0.2791        -1.628      11
   4  -1259.58997    891.879        0.1849        -1.035      11
   5  -1259.56159    878.767        0.1927         0.753      11
   6  -1259.61161    883.483        0.1638         0.256      11
   7  -1259.61885    882.658        0.1394         0.132      12
   8  -1259.63614    885.194        0.0686        -0.053      12
   9  -1259.63526    884.125        0.0966        -0.044      13
  10  -1259.63878    884.601        0.0114        -0.015      13

VASP's OSZICAR for SiPb2O4, on the final 4×4×2 k-mesh:
       N       E                     dE             d eps       ncg     rms          rms(c)
DAV:   1    -0.125969086057E+04   -0.12597E+04   -0.10237E+01 11580   0.178E+01    0.547E+00
DAV:   2    -0.125970325756E+04   -0.12397E-01   -0.10072E+00 15540   0.514E+00    0.462E+00
DAV:   3    -0.125972289542E+04   -0.19638E-01   -0.43129E-01 15075   0.294E+00    0.155E+00
DAV:   4    -0.125969086395E+04    0.32031E-01   -0.12692E-01 15855   0.177E+00    0.317E-01
DAV:   5    -0.125969158652E+04   -0.72257E-03   -0.12372E-02 15045   0.420E-01    0.106E-01
DAV:   6    -0.125969146298E+04    0.12354E-03   -0.60112E-04 13305   0.197E-01    0.531E-02
DAV:   7    -0.125969150664E+04   -0.43665E-04   -0.42537E-04 13320   0.876E-02    0.355E-02
DAV:   8    -0.125969149725E+04    0.93935E-05   -0.35796E-05  7050   0.551E-02
   1 F= -.12596915E+04 E0= -.12596915E+04  d E =-.343189E-18

SrSiPbO4, as DFT relaxed it:
P212121; a 5.814, b 7.187, c 9.672, α 90.0, β 90.0, γ 90.0
Sr 4a 0.023 0.249 0.707
Si 4a 0.980 0.465 0.414
Pb 4a 0.057 0.433 0.090
O 4a 0.037 0.557 0.565
O 4a 0.914 0.246 0.441
O 4a 0.761 0.557 0.335
O 4a 0.210 0.494 0.318
Sr has 8 O at 2.49–2.68 Å; Si has 4 O at 1.63–1.65 Å; Pb has 3 O at 2.28–2.41 Å.

The relaxation of SrSiPbO4 on the coarser k-mesh, printed by the script:
step   energy/eV  volume/Å³  force/(eV/Å)  pressure/GPa  cycles
   1  -504.41449    410.283         0.067        -0.972       9
   2  -504.43385    402.131        0.0626         0.491      10
   3  -504.44567    404.171        0.0126         0.002      13

VASP's OSZICAR for SrSiPbO4, on the final 4×3×3 k-mesh:
       N       E                     dE             d eps       ncg     rms          rms(c)
DAV:   1    -0.504671080622E+03   -0.50467E+03   -0.57679E+00  5176   0.159E+01    0.210E+01
DAV:   2    -0.504535554677E+03    0.13553E+00   -0.60289E-01  5976   0.573E+00    0.122E+01
DAV:   3    -0.504543709509E+03   -0.81548E-02   -0.29136E-01  6144   0.239E+00    0.140E+00
DAV:   4    -0.504532585603E+03    0.11124E-01   -0.17242E-01  6224   0.273E+00    0.189E+00
DAV:   5    -0.504528285479E+03    0.43001E-02   -0.16492E-02  6224   0.836E-01    0.179E-01
DAV:   6    -0.504528378051E+03   -0.92572E-04   -0.29168E-03  6304   0.306E-01    0.483E-01
DAV:   7    -0.504528338291E+03    0.39760E-04   -0.23553E-04  5280   0.141E-01    0.718E-02
DAV:   8    -0.504528310670E+03    0.27621E-04   -0.19021E-04  5016   0.778E-02    0.281E-02
DAV:   9    -0.504528305533E+03    0.51371E-05   -0.26093E-05  2936   0.374E-02
   1 F= -.50452831E+03 E0= -.50452831E+03  d E =-.216188-123

Cd3SiO5, as DFT relaxed it:
P4/nmm (origin choice 1); a 6.800, b 6.800, c 4.986, α 90.0, β 90.0, γ 90.0
Cd 2c 0.000 0.500 0.966
Cd 4e 0.250 0.250 0.500
Si 2a 0.000 0.000 0.000
O 2c 0.000 0.500 0.395
O 8i 0.310 0.500 0.800
Cd has 5 or 6 O at 2.14–2.46 Å; Si has 4 O at 1.63 Å.

The relaxation of Cd3SiO5 on the coarser k-mesh, printed by the script:
step   energy/eV  volume/Å³  force/(eV/Å)  pressure/GPa  cycles
   1  -228.26541    232.527         0.013        -1.191       8
   2  -228.27204    230.595        0.0067         0.045      11

VASP's OSZICAR for Cd3SiO5, on the final 5×4×4 k-mesh:
       N       E                     dE             d eps       ncg     rms          rms(c)
DAV:   1    -0.228368217719E+03   -0.22837E+03   -0.56127E+00  5192   0.209E+01    0.599E+00
DAV:   2    -0.228268088141E+03    0.10013E+00   -0.46806E-01  4744   0.703E+00    0.224E+00
DAV:   3    -0.228274086507E+03   -0.59984E-02   -0.79823E-02  5440   0.148E+00    0.143E+00
DAV:   4    -0.228274193150E+03   -0.10664E-03   -0.16131E-02  4992   0.120E+00    0.449E-01
DAV:   5    -0.228273076547E+03    0.11166E-02   -0.36367E-03  4696   0.661E-01    0.114E-01
DAV:   6    -0.228273046734E+03    0.29813E-04   -0.64367E-04  5400   0.141E-01    0.498E-02
DAV:   7    -0.228273057881E+03   -0.11147E-04   -0.44530E-05  4768   0.354E-02    0.267E-02
DAV:   8    -0.228273065107E+03   -0.72257E-05   -0.19868E-05  3648   0.451E-02    0.170E-02
DAV:   9    -0.228273066396E+03   -0.12893E-05   -0.35103E-06  2368   0.172E-02
   1 F= -.22827307E+03 E0= -.22827307E+03  d E =-.116152E-11

CdSi2O5, as DFT relaxed it:
C2/c; a 6.352, b 8.312, c 6.596, α 90.0, β 114.0, γ 90.0
Cd 4e 0.500 0.827 0.750
Si 4e 0.500 0.817 0.250
Si 4a 0.000 0.000 0.500
O 8f 0.596 0.298 0.605
O 8f 0.699 0.063 0.912
O 4e 0.500 0.438 0.250
Cd has 7 O at 2.21–2.41 Å; Si has 4 or 6 O at 1.63–1.83 Å.

The relaxation of CdSi2O5 on the coarser k-mesh, printed by the script:
step   energy/eV  volume/Å³  force/(eV/Å)  pressure/GPa  cycles
   1   -173.3547    160.785        0.0838         -1.32       8
   2  -173.37122    158.885        0.0241         0.012      12
   3  -173.37158    159.027         0.005         0.028      12

VASP's OSZICAR for CdSi2O5, on the final 5×5×4 k-mesh:
       N       E                     dE             d eps       ncg     rms          rms(c)
DAV:   1    -0.173379309726E+03   -0.17338E+03   -0.31136E+00 10828   0.151E+01    0.387E+00
DAV:   2    -0.173375645940E+03    0.36638E-02   -0.10010E-01 10852   0.236E+00    0.314E+00
DAV:   3    -0.173373785833E+03    0.18601E-02   -0.40541E-02 11452   0.114E+00    0.352E-01
DAV:   4    -0.173371724335E+03    0.20615E-02   -0.56539E-03 11260   0.713E-01    0.974E-02
DAV:   5    -0.173371784086E+03   -0.59751E-04   -0.11277E-03 11196   0.215E-01    0.670E-02
DAV:   6    -0.173371774422E+03    0.96642E-05   -0.73736E-05 11588   0.659E-02    0.252E-02
DAV:   7    -0.173371784047E+03   -0.96255E-05   -0.98776E-06  6580   0.302E-02    0.942E-03
DAV:   8    -0.173371784547E+03   -0.49979E-06   -0.42879E-06  5876   0.322E-02
   1 F= -.17337178E+03 E0= -.17337178E+03  d E =-.576349E-14

Sr2SiO4, as DFT relaxed it:
P21/c; a 5.639, b 7.068, c 10.971, α 90.0, β 117.9, γ 90.0
Sr 4e 0.031 0.499 0.803
Sr 4e 0.315 0.157 0.078
Si 4e 0.339 0.721 0.081
O 4e 0.655 0.772 0.177
O 4e 0.154 0.823 0.142
O 4e 0.238 0.818 0.928
O 4e 0.294 0.005 0.571
Sr has 6 or 8 O at 2.39–2.82 Å; Si has 4 O at 1.62–1.65 Å.

The relaxation of Sr2SiO4 on the coarser k-mesh, printed by the script:
step   energy/eV  volume/Å³  force/(eV/Å)  pressure/GPa  cycles
   1   -377.3719    391.954        0.0834        -1.046       8
   2  -377.39762     385.94        0.0704        -0.098      14
   3  -377.40208    385.939        0.0328         0.125      13
   4  -377.40354    386.336        0.0077         0.013      12

VASP's OSZICAR for Sr2SiO4, on the final 4×4×3 k-mesh:
       N       E                     dE             d eps       ncg     rms          rms(c)
DAV:   1    -0.377477711385E+03   -0.37748E+03   -0.61561E+00  6894   0.121E+01    0.314E+01
DAV:   2    -0.377412400075E+03    0.65311E-01   -0.28836E-01  8456   0.278E+00    0.177E+01
DAV:   3    -0.377410394688E+03    0.20054E-02   -0.15044E-01  7332   0.127E+00    0.208E+00
DAV:   4    -0.377406283401E+03    0.41113E-02   -0.29309E-02  8144   0.873E-01    0.168E+00
DAV:   5    -0.377406508837E+03   -0.22544E-03   -0.17897E-03  7112   0.207E-01    0.666E-01
DAV:   6    -0.377406453848E+03    0.54990E-04   -0.30184E-04  7760   0.877E-02    0.594E-02
DAV:   7    -0.377406451796E+03    0.20516E-05   -0.29648E-05  5480   0.271E-02
   1 F= -.37740645E+03 E0= -.37740645E+03  d E =-.306261E-21

SiPbO3, as DFT relaxed it:
P2/c; a 11.148, b 7.000, c 12.902, α 90.0, β 119.7, γ 90.0
Si 4g 0.250 0.818 0.464
Si 4g 0.862 0.594 0.889
Si 4g 0.537 0.876 0.654
Pb 4g 0.803 0.699 0.597
Pb 4g 0.442 0.615 0.350
Pb 4g 0.126 0.932 0.171
O 4g 0.138 0.949 0.355
O 4g 0.287 0.626 0.417
O 4g 0.246 0.576 0.171
O 4g 0.903 0.715 0.803
O 4g 0.387 0.950 0.544
O 4g 0.638 0.056 0.712
O 4g 0.600 0.712 0.607
O 2c 0.000 0.500 0.500
O 2f 0.500 0.227 0.250
O 4g 0.815 0.236 0.450
Si has 4 O at 1.60–1.65 Å; Pb has 3 or 4 O at 2.27–2.55 Å.

The relaxation of SiPbO3 on the coarser k-mesh, printed by the script:
step    energy/eV  volume/Å³  force/(eV/Å)  pressure/GPa  cycles
   1  -1122.54123    907.998        0.1357        -1.479       9
   2  -1122.68598    889.959         0.129        -0.571      11
   3  -1122.73061    875.033         0.034         0.046      11

VASP's OSZICAR for SiPbO3, on the final 4×3×2 k-mesh:
       N       E                     dE             d eps       ncg     rms          rms(c)
DAV:   1    -0.112288076928E+04   -0.11229E+04   -0.10756E+01  9387   0.167E+01    0.680E+00
DAV:   2    -0.112276014643E+04    0.12062E+00   -0.10304E+00 12348   0.501E+00    0.552E+00
DAV:   3    -0.112277071009E+04   -0.10564E-01   -0.55578E-01 12753   0.263E+00    0.137E+00
DAV:   4    -0.112274452333E+04    0.26187E-01   -0.31970E-01 12771   0.251E+00    0.132E+00
DAV:   5    -0.112273555133E+04    0.89720E-02   -0.36412E-02 12384   0.813E-01    0.117E-01
DAV:   6    -0.112273578254E+04   -0.23121E-03   -0.34506E-03 12636   0.256E-01    0.899E-02
DAV:   7    -0.112273577991E+04    0.26252E-05   -0.22667E-04 10566   0.742E-02    0.529E-02
DAV:   8    -0.112273577004E+04    0.98754E-05   -0.47554E-05  6786   0.517E-02
   1 F= -.11227358E+04 E0= -.11227358E+04  d E =-.127501E-30

Sr2Si3PbO9, as DFT relaxed it:
P-1; a 6.924, b 6.978, c 9.753, α 86.3, β 69.6, γ 75.2
Sr 2i 0.747 0.261 0.497
Sr 2i 0.258 0.424 0.843
Si 2i 0.619 0.115 0.212
Si 2i 0.248 0.233 0.483
Si 2i 0.267 0.451 0.211
Pb 2i 0.902 0.093 0.839
O 2i 0.773 0.234 0.241
O 2i 0.232 0.082 0.882
O 2i 0.468 0.261 0.127
O 2i 0.447 0.063 0.369
O 2i 0.337 0.368 0.561
O 2i 0.079 0.117 0.586
O 2i 0.133 0.361 0.368
O 2i 0.876 0.462 0.889
O 2i 0.642 0.376 0.752
Sr has 6 or 8 O at 2.43–2.92 Å; Si has 4 O at 1.60–1.68 Å; Pb has 5 O at 2.36–2.69 Å.

The relaxation of Sr2Si3PbO9 on the coarser k-mesh, printed by the script:
step   energy/eV  volume/Å³  force/(eV/Å)  pressure/GPa  cycles
   1  -435.38709    435.725         0.125        -0.969      12
   2  -435.42279    427.067        0.1263         0.315      12
   3  -435.43752    426.955         0.042        -0.033      11
   4  -435.43808    426.827        0.0065         0.004      16

VASP's OSZICAR for Sr2Si3PbO9, on the final 4×4×3 k-mesh:
       N       E                     dE             d eps       ncg     rms          rms(c)
DAV:   1    -0.435611979086E+03   -0.43561E+03   -0.72152E+00 11600   0.170E+01    0.239E+01
DAV:   2    -0.435512122009E+03    0.99857E-01   -0.10369E+00 11504   0.637E+00    0.151E+01
DAV:   3    -0.435456672863E+03    0.55449E-01   -0.56939E-01 12880   0.627E+00    0.278E+00
DAV:   4    -0.435444326025E+03    0.12347E-01   -0.13487E-01 10984   0.260E+00    0.103E+00
DAV:   5    -0.435443688392E+03    0.63763E-03   -0.43326E-02 13008   0.102E+00    0.393E-01
DAV:   6    -0.435442630409E+03    0.10580E-02   -0.49039E-03 13000   0.543E-01    0.237E-01
DAV:   7    -0.435442555769E+03    0.74640E-04   -0.10445E-03 12280   0.184E-01    0.805E-02
DAV:   8    -0.435442518225E+03    0.37544E-04   -0.22920E-04 11624   0.113E-01    0.652E-02
DAV:   9    -0.435442530595E+03   -0.12371E-04   -0.37082E-05  8192   0.370E-02    0.182E-02
DAV:  10    -0.435442534626E+03   -0.40308E-05   -0.91564E-06  6376   0.290E-02
   1 F= -.43544253E+03 E0= -.43544253E+03  d E =-.477633E-84

Cd2SiO4, as DFT relaxed it:
Pnma; a 10.982, b 6.545, c 5.038, α 90.0, β 90.0, γ 90.0
Cd 4c 0.218 0.250 0.516
Cd 4a 0.500 0.500 0.500
Si 4c 0.401 0.250 0.071
O 8d 0.665 0.550 0.795
O 4c 0.541 0.250 0.200
O 4c 0.904 0.250 0.751
Cd has 6 O at 2.24–2.41 Å; Si has 4 O at 1.63–1.66 Å.

The relaxation of Cd2SiO4 on the coarser k-mesh, printed by the script:
step   energy/eV  volume/Å³  force/(eV/Å)  pressure/GPa  cycles
   1   -343.8244    366.122        0.0739        -1.243       8
   2  -343.84768    362.134        0.0086          0.03      10

VASP's OSZICAR for Cd2SiO4, on the final 5×4×2 k-mesh:
       N       E                     dE             d eps       ncg     rms          rms(c)
DAV:   1    -0.343904750308E+03   -0.34390E+03   -0.57977E+00  7440   0.159E+01    0.473E+00
DAV:   2    -0.343896628893E+03    0.81214E-02   -0.20364E-01  7200   0.228E+00    0.324E+00
DAV:   3    -0.343894497540E+03    0.21314E-02   -0.20434E-02  7800   0.699E-01    0.148E+00
DAV:   4    -0.343894644810E+03   -0.14727E-03   -0.71837E-03  7184   0.467E-01    0.336E-01
DAV:   5    -0.343894434273E+03    0.21054E-03   -0.11953E-03  6952   0.173E-01    0.652E-02
DAV:   6    -0.343894448831E+03   -0.14558E-04   -0.75535E-05  7136   0.445E-02    0.202E-02
DAV:   7    -0.343894454202E+03   -0.53716E-05   -0.69248E-06  3984   0.190E-02
   1 F= -.34389445E+03 E0= -.34389445E+03  d E =-.109026E-24
